# More states and competing phases in DFT: Sc2Ti3Si3H30

DFT here is VASP in r²SCAN+rVV10.

TiH2, as DFT relaxed it:
I4/mmm; a 3.187, b 3.187, c 4.167, α 90.0, β 90.0, γ 90.0
Ti 2a 0.000 0.000 0.000
H 4d 0.500 0.000 0.250
Ti has 8 H at 1.90 Å.

The relaxation of TiH2 on the coarser k-mesh, printed by the script:
step  energy/eV  volume/Å³  force/(eV/Å)  pressure/GPa  cycles
   1  -23.42497      21.57             0        -2.792       7
   2  -23.42082     20.906             0         1.291       8
   3  -23.42722     21.002             0         1.273       8
   4  -23.42872     21.159             0        -0.026       8

VASP's OSZICAR for TiH2, on the final 13×13×15 k-mesh:
       N       E                     dE             d eps       ncg     rms          rms(c)
DAV:   1    -0.234324382574E+02   -0.23432E+02   -0.23326E-01 41348   0.600E+00    0.445E-01
DAV:   2    -0.234315134274E+02    0.92483E-03   -0.40146E-03 43944   0.145E+00    0.192E-01
DAV:   3    -0.234318107634E+02   -0.29734E-03   -0.46030E-04 42288   0.194E-01    0.101E-01
DAV:   4    -0.234320189761E+02   -0.20821E-03   -0.21056E-04 42688   0.139E-01    0.143E-02
DAV:   5    -0.234320236607E+02   -0.46846E-05   -0.79517E-06 43096   0.446E-02    0.567E-03
DAV:   6    -0.234320244708E+02   -0.81005E-06   -0.42416E-07 24936   0.128E-02
   1 F= -.23432024E+02 E0= -.23429687E+02  d E =-.467545E-02

H, as DFT relaxed it:
I4/mmm; a 3.337, b 3.337, c 4.481, α 90.0, β 90.0, γ 90.0
H 4e 0.000 0.000 0.917
H–H contacts of 0.74 Å.

The relaxation of H on the coarser k-mesh, printed by the script:
step  energy/eV  volume/Å³  force/(eV/Å)  pressure/GPa  cycles
   1   -6.82535      23.56        0.0418        -0.071       6
   2   -6.82517     23.091        0.0496        -0.036       6
   3   -6.82555     24.623        0.0082        -0.163       8
   4   -6.82559     25.058        0.0033        -0.183      10
   5   -6.82563     25.383        0.0002        -0.197       8
   6   -6.82574     25.602        0.0082        -0.185       7
   7   -6.82579     25.501             0          -0.2       7
   8   -6.82585     25.142        0.0129        -0.216       7
   9   -6.82586     24.956        0.0004         -0.19       6

VASP's OSZICAR for H, on the final 12×12×14 k-mesh:
       N       E                     dE             d eps       ncg     rms          rms(c)
DAV:   1    -0.682567062122E+01   -0.68257E+01   -0.37428E-02 14716   0.824E-01    0.790E-02
DAV:   2    -0.682577607924E+01   -0.10546E-03   -0.33707E-04 18918   0.681E-02    0.543E-02
DAV:   3    -0.682588349948E+01   -0.10742E-03   -0.19390E-04 15118   0.629E-02    0.107E-02
DAV:   4    -0.682587500511E+01    0.84944E-05   -0.16418E-05 15070   0.179E-02    0.649E-03
DAV:   5    -0.682587942151E+01   -0.44164E-05   -0.47685E-06 16522   0.105E-02    0.102E-03
DAV:   6    -0.682587900385E+01    0.41766E-06   -0.10377E-07 16858   0.145E-03
   1 F= -.68258790E+01 E0= -.68258790E+01  d E =-.757493E-16

SiH8, as DFT relaxed it:
I-4m2; a 5.317, b 5.317, c 7.371, α 90.0, β 90.0, γ 90.0
Si 2a 0.000 0.000 0.000
H 4e 0.000 0.000 0.449
H 4f 0.000 0.500 0.199
H 8i 0.228 0.000 0.116
Si has 4 H at 1.48 Å; H–H contacts of 0.74–0.75 Å.

The relaxation of SiH8 on the coarser k-mesh, printed by the script:
step  energy/eV  volume/Å³  force/(eV/Å)  pressure/GPa  cycles
   1   -35.9894    118.857        0.1074         -0.28       7
   2  -35.99234    116.495        0.1135        -0.247       8
   3  -35.99971    108.397        0.0878         -0.11       9
   4  -36.00018     102.25        0.0242        -0.019       7
   5  -36.00083    104.204         0.006        -0.166       9

VASP's OSZICAR for SiH8, on the final 6×6×6 k-mesh:
       N       E                     dE             d eps       ncg     rms          rms(c)
DAV:   1    -0.360023730153E+02   -0.36002E+02   -0.40327E-01  1920   0.225E+00    0.186E+00
DAV:   2    -0.360011525838E+02    0.12204E-02   -0.93087E-03  2800   0.296E-01    0.134E+00
DAV:   3    -0.360012224309E+02   -0.69847E-04   -0.78384E-03  2224   0.206E-01    0.420E-01
DAV:   4    -0.360008785558E+02    0.34388E-03   -0.13592E-03  2160   0.810E-02    0.690E-02
DAV:   5    -0.360008818909E+02   -0.33351E-05   -0.52394E-05  2464   0.217E-02    0.330E-02
DAV:   6    -0.360008809189E+02    0.97204E-06   -0.20229E-06  2368   0.587E-03
   1 F= -.36000881E+02 E0= -.36000881E+02  d E =-.843580E-16

SiH4, as DFT relaxed it:
P21/c; a 7.245, b 4.749, c 7.275, α 90.0, β 103.5, γ 90.0
Si 4e 0.752 0.933 0.145
H 4e 0.798 0.072 0.979
H 4e 0.919 0.558 0.807
H 4e 0.697 0.864 0.597
H 4e 0.591 0.418 0.696
Si has 4 H at 1.48 Å.

The relaxation of SiH4 on the coarser k-mesh, printed by the script:
step  energy/eV  volume/Å³  force/(eV/Å)  pressure/GPa  cycles
   1  -89.41254     274.72        0.0543        -0.269       8
   2  -89.42348    269.263        0.0549        -0.215       8
   3  -89.44388    256.989        0.0443        -0.117       9
   4  -89.45307    244.669        0.0268        -0.003       8
   5  -89.45436    243.341        0.0102        -0.112       7

VASP's OSZICAR for SiH4, on the final 5×4×4 k-mesh:
       N       E                     dE             d eps       ncg     rms          rms(c)
DAV:   1    -0.894601821899E+02   -0.89460E+02   -0.10386E+00  2524   0.459E+00    0.352E+00
DAV:   2    -0.894564347641E+02    0.37474E-02   -0.49996E-02  3128   0.730E-01    0.261E+00
DAV:   3    -0.894573720053E+02   -0.93724E-03   -0.35916E-02  2898   0.581E-01    0.127E+00
DAV:   4    -0.894542963811E+02    0.30756E-02   -0.59899E-03  2730   0.254E-01    0.993E-02
DAV:   5    -0.894543280490E+02   -0.31668E-04   -0.96608E-04  2962   0.930E-02    0.163E-01
DAV:   6    -0.894543017732E+02    0.26276E-04   -0.43847E-05  2892   0.218E-02    0.218E-02
DAV:   7    -0.894543061519E+02   -0.43787E-05   -0.20993E-06  1662   0.584E-03
   1 F= -.89454306E+02 E0= -.89454306E+02  d E =-.215454E-13

ScTiH4, as DFT relaxed it:
P4/mmm; a 3.206, b 3.206, c 4.610, α 90.0, β 90.0, γ 90.0
Sc 1b 0.000 0.000 0.500
Ti 1c 0.500 0.500 0.000
H 4i 0.500 0.000 0.230
Sc has 8 H at 2.03 Å; Ti has 8 H at 1.92 Å.

The relaxation of ScTiH4 on the coarser k-mesh, printed by the script:
step  energy/eV  volume/Å³  force/(eV/Å)  pressure/GPa  cycles
   1  -46.11657     48.189        0.0909        -1.829       8
   2  -46.12303     47.367        0.0033         0.214       9

VASP's OSZICAR for ScTiH4, on the final 10×10×7 k-mesh:
       N       E                     dE             d eps       ncg     rms          rms(c)
DAV:   1    -0.468027592829E+02   -0.46803E+02   -0.39968E+00  9432   0.175E+01    0.497E+00
DAV:   2    -0.468174589451E+02   -0.14700E-01   -0.59519E+00  8888   0.263E+01    0.557E+00
DAV:   3    -0.460965930573E+02    0.72087E+00   -0.28569E+00  9568   0.134E+01    0.650E-01
DAV:   4    -0.461282474988E+02   -0.31654E-01   -0.40692E-02  7920   0.127E+00    0.634E-01
DAV:   5    -0.461281138171E+02    0.13368E-03   -0.14312E-03  8840   0.452E-01    0.612E-01
DAV:   6    -0.461568485850E+02   -0.28735E-01   -0.11976E-01  7952   0.431E+00    0.131E+00
DAV:   7    -0.461419172783E+02    0.14931E-01   -0.11718E-02  9104   0.169E+00    0.110E+00
DAV:   8    -0.461267126481E+02    0.15205E-01   -0.70735E-03  7936   0.813E-01    0.847E-01
DAV:   9    -0.461279140069E+02   -0.12014E-02   -0.30566E-04  9280   0.287E-01    0.840E-01
DAV:  10    -0.461245410043E+02    0.33730E-02   -0.11962E-03  8592   0.336E-01    0.727E-01
DAV:  11    -0.461196046030E+02    0.49364E-02   -0.48319E-03  8552   0.711E-01    0.497E-01
DAV:  12    -0.461173178470E+02    0.22868E-02   -0.41312E-03  8608   0.625E-01    0.296E-01
DAV:  13    -0.461164896458E+02    0.82820E-03   -0.26114E-03  8584   0.505E-01    0.135E-01
DAV:  14    -0.461163589285E+02    0.13072E-03   -0.10163E-03  8672   0.315E-01    0.365E-02
DAV:  15    -0.461163864032E+02   -0.27475E-04   -0.40709E-04  8528   0.197E-01    0.253E-02
DAV:  16    -0.461163745740E+02    0.11829E-04   -0.20225E-05  8328   0.454E-02    0.139E-02
DAV:  17    -0.461163761977E+02   -0.16237E-05   -0.23394E-07  4088   0.578E-03
   1 F= -.46116376E+02 E0= -.46112903E+02  d E =-.694589E-02

Sc3TiH8, as DFT relaxed it:
Pm-3m; a 4.653, b 4.653, c 4.653, α 90.0, β 90.0, γ 90.0
Sc 3c 0.500 0.500 0.000
Ti 1a 0.000 0.000 0.000
H 8g 0.240 0.240 0.760
Sc has 8 H at 2.04 Å; Ti has 8 H at 1.93 Å.

The relaxation of Sc3TiH8 on the coarser k-mesh, printed by the script:
step  energy/eV  volume/Å³  force/(eV/Å)  pressure/GPa  cycles
   1  -91.47842    102.228        0.0886        -1.421       8
   2  -91.48857     100.77        0.0014         0.157      10

VASP's OSZICAR for Sc3TiH8, on the final 7×7×7 k-mesh:
       N       E                     dE             d eps       ncg     rms          rms(c)
DAV:   1    -0.915671565420E+02   -0.91567E+02   -0.15025E+00  2800   0.112E+01    0.131E+00
DAV:   2    -0.915616204992E+02    0.55360E-02   -0.47336E-01  3392   0.484E+00    0.129E+00
DAV:   3    -0.915362603376E+02    0.25360E-01   -0.22769E-01  3136   0.289E+00    0.522E-01
DAV:   4    -0.915354763526E+02    0.78399E-03   -0.22679E-02  3472   0.988E-01    0.159E-01
DAV:   5    -0.915360165108E+02   -0.54016E-03   -0.18665E-03  2832   0.346E-01    0.504E-02
DAV:   6    -0.915360156867E+02    0.82404E-06   -0.17060E-04  3184   0.929E-02    0.138E-02
DAV:   7    -0.915360221092E+02   -0.64225E-05   -0.23281E-05  2784   0.337E-02    0.622E-03
DAV:   8    -0.915360228113E+02   -0.70208E-06   -0.22215E-06  1632   0.276E-02
   1 F= -.91536023E+02 E0= -.91522922E+02  d E =-.262026E-01

Sc10H21, as DFT relaxed it:
P-1; a 5.815, b 6.717, c 7.508, α 102.9, β 97.4, γ 106.9
Sc 2i 0.704 0.653 0.901
Sc 2i 0.501 0.251 0.501
Sc 2i 0.296 0.850 0.100
Sc 2i 0.101 0.449 0.699
Sc 2i 0.901 0.049 0.297
H 2i 0.550 0.975 0.349
H 2i 0.351 0.575 0.951
H 2i 0.149 0.173 0.549
H 2i 0.548 0.474 0.349
H 2i 0.947 0.768 0.155
H 2i 0.362 0.077 0.949
H 2i 0.150 0.677 0.551
H 2i 0.249 0.624 0.248
H 2i 0.947 0.283 0.154
H 2i 0.258 0.128 0.257
H 1a 0.000 0.000 0.000
Sc has 8 or 9 H at 2.00–2.36 Å.

The relaxation of Sc10H21 on the coarser k-mesh, printed by the script:
step   energy/eV  volume/Å³  force/(eV/Å)  pressure/GPa  cycles
   1  -230.67402    272.555        0.1033        -1.905       8
   2  -230.70183    267.527        0.0088         0.001       9

VASP's OSZICAR for Sc10H21, on the final 6×6×5 k-mesh:
       N       E                     dE             d eps       ncg     rms          rms(c)
DAV:   1    -0.230750644259E+03   -0.23075E+03   -0.38756E+00 28896   0.128E+01    0.166E+00
DAV:   2    -0.230709585388E+03    0.41059E-01   -0.45564E-01 33288   0.656E+00    0.868E-01
DAV:   3    -0.230703002407E+03    0.65830E-02   -0.94868E-02 32032   0.325E+00    0.456E-01
DAV:   4    -0.230705929664E+03   -0.29273E-02   -0.29481E-02 33064   0.112E+00    0.176E-01
DAV:   5    -0.230706301501E+03   -0.37184E-03   -0.28491E-03 32800   0.555E-01    0.106E-01
DAV:   6    -0.230706514297E+03   -0.21280E-03   -0.85718E-04 33168   0.222E-01    0.388E-02
DAV:   7    -0.230706516894E+03   -0.25971E-05   -0.12687E-04 31984   0.103E-01    0.965E-03
DAV:   8    -0.230706514905E+03    0.19891E-05   -0.22693E-05 21560   0.458E-02
   1 F= -.23070651E+03 E0= -.23069112E+03  d E =-.307893E-01

Sc2TiH6, as DFT relaxed it:
Immm; a 3.257, b 4.659, c 9.760, α 90.0, β 90.0, γ 90.0
Sc 4i 0.000 0.000 0.663
Ti 2a 0.000 0.000 0.000
H 8l 0.500 0.740 0.661
H 4h 0.500 0.229 0.000
Sc has 8 H at 2.03–2.05 Å; Ti has 8 H at 1.93–1.95 Å.

The relaxation of Sc2TiH6 on the coarser k-mesh, printed by the script:
step  energy/eV  volume/Å³  force/(eV/Å)  pressure/GPa  cycles
   1  -68.75799     75.672        0.1738        -2.347       9
   2  -68.77427     73.948        0.0233         0.186      11
   3  -68.77457     74.062        0.0015        -0.005      11

VASP's OSZICAR for Sc2TiH6, on the final 11×8×7 k-mesh:
       N       E                     dE             d eps       ncg     rms          rms(c)
DAV:   1    -0.710336426793E+02   -0.71034E+02   -0.16649E+01 35830   0.410E+01    0.824E+00
DAV:   2    -0.712287906069E+02   -0.19515E+00   -0.14317E+01 36720   0.409E+01    0.129E+01
DAV:   3    -0.687918486272E+02    0.24369E+01   -0.25594E+01 37168   0.381E+01    0.288E+00
DAV:   4    -0.688411835657E+02   -0.49335E-01   -0.66895E-01 35160   0.489E+00    0.185E+00
DAV:   5    -0.688359433802E+02    0.52402E-02   -0.41570E-02 37240   0.220E+00    0.167E+00
DAV:   6    -0.687782208003E+02    0.57723E-01   -0.36965E-01 36520   0.623E+00    0.517E-01
DAV:   7    -0.687821255619E+02   -0.39048E-02   -0.34608E-02 36726   0.230E+00    0.197E-01
DAV:   8    -0.687818514430E+02    0.27412E-03   -0.90616E-03 36464   0.108E+00    0.227E-01
DAV:   9    -0.687810392560E+02    0.81219E-03   -0.22525E-03 36416   0.589E-01    0.812E-02
DAV:  10    -0.687809910608E+02    0.48195E-04   -0.63137E-04 38502   0.258E-01    0.236E-02
DAV:  11    -0.687809876169E+02    0.34439E-05   -0.62761E-05 36930   0.803E-02    0.652E-03
DAV:  12    -0.687809892598E+02   -0.16429E-05   -0.58387E-06 23192   0.264E-02
   1 F= -.68780989E+02 E0= -.68775993E+02  d E =-.999257E-02
